# Inelastic neutron scattering: MnAsTe4F, polymorph S6

The nominal charges in MnAsTe4F are Mn +4, As +5, Te -2 and F -1.

Inelastic neutron scattering of polymorph S6: peaks of a powder's coherent one-phonon spectrum at 20 K, from the learned potential's phonons, averaged over Q from 2 to 10 1/Å
A peak is a bin, 0.65 meV wide, that stands over three combined standard errors above the dip between it and any higher one. The search starts after the first bin that lies wholly above 0.1 THz, and at most the ten highest are listed.
| Energy (meV) | THz | S (fm² per meV and atom) | Standard error of S over ten batches of directions |
| --- | --- | --- | --- |
| 6.8 | 1.64 | 0.2007 | ±0.0027 |
| 8.7 | 2.11 | 0.1557 | ±0.0024 |
| 15.2 | 3.67 | 0.0761 | ±0.0013 |
| 17.8 | 4.30 | 0.0737 | ±0.0009 |
| 19.7 | 4.76 | 0.0900 | ±0.0015 |
| 21.6 | 5.23 | 0.0957 | ±0.0028 |
| 23.6 | 5.70 | 0.0615 | ±0.0018 |
| 26.8 | 6.48 | 0.0365 | ±0.0010 |
| 28.7 | 6.95 | 0.0296 | ±0.0010 |
| 48.8 | 11.79 | 0.0393 | ±0.0014 |

Limits and warnings
The bars cover the sampling alone. Incoherent scattering, absorption, scattering by several phonons and the modes' widths are left out, as is which Q and E an instrument can reach.
With the force constants interpolated between the supercell's own wave vectors, S6 has imaginary modes down to 0.38i THz, which are left out of any sum that meets them. At q = (−1/2, 0, −1/2) in the conventional cell's reciprocal axes, interpolation gives 0.38i THz, and a supercell that holds that wave vector gives 0.07i THz. That is too slight to show an instability. False softness tends to overstate the atoms' thermal motion, and makes other values that hang on the lowest modes less sure.
In S6 49% of the rms force at 600 K isn't harmonic, so its values at that temperature and above are rough.
For Mn in S6 40% of the rms force isn't harmonic at 300 K, so that element's motion is rough from there.
No separate long-range electric term is added to the phonons, so the splitting of longitudinal from transverse optical modes is missing at Γ and rough near it.
The potential has no spins, and magnetic scattering is left out.

Wall time and hardware
The phonons, the pair distributions and the neutron spectra together, in the learned potential, for S6 (42 atoms in the cell): 19 s on one H100 and 20 CPU cores, both shared with up to five other calculations.
